# The study of a defect in HSE06 for F2-1: YScAl16Hg2O28

Its self-consistent runs, the preliminary ones and those for corrections included. Energies and band edges depend on the cutoff and k-points, and different programs and functionals share no zero. A gap that is reported also takes in k-points off these meshes
| Program | Functional | Cutoff (eV) | Cell | Å³/atom | k-points | Energy (eV) | Band edges on its mesh (eV) | Pressure (GPa) | Largest force (eV/Å) |
| --- | --- | --- | --- | --- | --- | --- | --- | --- | --- |
| Our DFT code | r2scan+rvv10 | 500 | Y1Hg2Sc1Al16O28 | 10.428 | 14 | −58275.98541 | 7.6039 10.6921 | 0.241 | 0.0354 |
| Our DFT code | r2scan+rvv10 | 500 | Y1Hg2Sc1Al16O28 | 10.439 | 14 | −58275.98653 | 7.5937 10.6491 | −0.003 | 0.0066 |
| Our DFT code | r2scan+rvv10 | 500 | Y1Hg2Sc1Al16O28 | 10.439 | 38 | −58275.98653 | 7.6028 10.5380 | −0.003 | 0.0064 |
| Our DFT code | r2scan (the frozen core as stored) | 500 | Y1Hg2Sc1Al16O28 | 10.439 | 14 | −58298.65036 | 7.6017 10.6741 | 0.699 | 0.0631 |
| Our DFT code | r2scan (the frozen core as stored) | 500 | Y1Hg2Sc1Al16O28 | 10.439 | 38 | −58298.65035 | 7.6109 10.5639 | 0.700 | 0.0631 |
| Our DFT code | r2scan (the frozen core as stored) | 500 | Y1Hg2Sc1Al16O28 | 10.439 | 38 | −58298.65035 | 7.6109 10.5639 |  |  |
| Our DFT code | hse06 (the frozen core as stored) | 500 | Y1Hg2Sc1Al16O28 | 10.439 | 7 | −58178.68620 | 7.0187 10.7722 |  |  |
| Our DFT code | r2scan (the frozen core as stored) | 500 | Y1Hg2Sc1Al16O28 | 10.439 | 22 | −58298.65032 | 7.6242 10.4997 | 0.700 | 0.0631 |
| VASP | r2scan | 420 | Y1Hg2Sc1Al16O28 | 10.439 | 22 | −555.96515 |  | −1.622 | 0.2229 |
| VASP | r2scan+rvv10 | 420 | Y1Hg2Sc1Al16O28 | 10.439 | 22 | −548.97003 |  | −2.660 | 0.2376 |
| Our DFT code | r2scan | 500 | Y1Hg2Sc1Al16O28 | 10.439 | 14 | −58298.63230 | 7.6107 10.6834 | 1.089 | 0.0345 |
| Our DFT code | r2scan | 500 | Y1Hg2Sc1Al16O28 | 10.439 | 38 | −58298.63229 | 7.6199 10.5731 | 1.089 | 0.0345 |
| Our DFT code | r2scan | 500 | Y1Hg2Sc1Al16O28 | 10.439 | 14 | −58298.63230 | 7.6107 10.6834 |  |  |
| Our DFT code | r2scan | 500 | Y1Hg2Sc1Al16O28 | 10.439 | 19 | −58298.63231 | 7.6107 10.5732 |  |  |

Its other runs
| Program | Run | Functional | Cutoff or basis | Atoms | k-mesh | Charge | Energy (eV) | Levels round the gap (eV) |
| --- | --- | --- | --- | --- | --- | --- | --- | --- |
| VASP | supercell | pbesol | 300 eV | 96 | one point |  | −728.16743 | 4.981 5.021 7.813 7.853 |
| VASP | supercell | pbesol | 300 eV | 95 | one point |  | −726.26573 | 4.770 5.170 7.053 8.170 |
| VASP | supercell | pbesol | 300 eV | 95 | one point |  | −727.54379 | 4.574 4.918 7.500 7.863 |
| VASP | supercell | pbesol | 300 eV | 95 | one point |  | −727.54314 | 4.570 4.916 7.498 7.862 |
| VASP | supercell | pbesol | 300 eV | 95 | one point |  | −721.76565 | 4.796 5.367 7.049 8.020 |
| VASP | supercell | pbesol | 300 eV | 95 | one point | +2 | −738.27981 | 4.264 4.678 6.567 7.526 |
| VASP | supercell | pbesol | 300 eV | 95 | one point | +2 | −738.27885 | 4.260 4.669 6.569 7.531 |
| VASP | supercell | pbesol | 300 eV | 95 | one point | +2 | −734.06101 | 4.430 4.892 7.104 7.557 |
| VASP | supercell | pbesol | 300 eV | 95 | one point | -2 | −714.99414 | 5.019 5.470 8.102 8.317 |
| VASP | supercell | pbesol | 300 eV | 95 | one point | -2 | −714.99852 | 5.019 5.447 8.109 8.310 |
| VASP | supercell | pbesol | 300 eV | 95 | one point | -2 | −715.04170 | 5.102 5.154 8.145 8.301 |
| VASP | supercell | pbesol | 300 eV | 95 | one point | -1 | −720.89489 | 4.893 5.991 7.961 8.378; 4.672 4.914 6.451 8.040 |
| VASP | supercell | pbesol | 300 eV | 95 | one point | -1 | −720.20281 | 4.881 4.943 8.144 8.310; 4.918 5.122 5.170 8.181 |
| VASP | supercell | pbesol | 300 eV | 95 | one point | -1 | −720.89568 | 4.907 5.967 7.966 8.377; 4.675 4.927 6.426 8.044 |
| VASP | supercell | pbesol | 300 eV | 95 | one point | +1 | −732.59156 | 4.477 4.923 7.455 7.812; 4.503 4.557 5.205 7.527 |
| VASP | supercell | pbesol | 300 eV | 95 | one point | +1 | −732.59281 | 4.378 5.005 7.365 7.804; 4.419 4.577 5.283 7.435 |
| VASP | supercell | pbesol | 300 eV | 95 | one point | +1 | −732.59077 | 4.478 4.921 7.465 7.819; 4.503 4.558 5.207 7.535 |
| VASP | supercell | r2scan+rvv10 | 420 eV | 96 | one point |  | −1097.98931 | 4.431 4.462 7.652 7.686 |
| VASP | supercell | r2scan+rvv10 | 420 eV | 95 | one point |  | −1048.49010 | 3.974 4.349 7.173 7.642 |
| VASP | supercell | r2scan+rvv10 | 420 eV | 95 | one point | +2 | −1058.25579 | 3.641 4.043 6.159 7.204 |
| VASP | supercell | r2scan+rvv10 | 420 eV | 95 | one point | -2 | −1036.87533 | 4.556 4.611 7.873 8.098 |
| VASP | supercell | r2scan+rvv10 | 420 eV | 95 | one point | -1 | −1042.29654 | 4.314 5.286 7.744 8.147; 4.125 4.344 6.149 7.844 |
| VASP | supercell | r2scan+rvv10 | 420 eV | 95 | one point | +1 | −1053.07996 | 3.867 4.356 7.165 7.543; 3.909 4.032 4.886 7.225 |
| VASP | supercell | pbesol | 300 eV | 96 | one point |  | −728.16358 | 4.943 5.045 7.613 7.869 |
| VASP | supercell | hse06 | 420 eV | 95 | one point | +2 | −850.96179 | 2.844 3.189 6.458 7.631 |
| VASP | supercell | hse06 | 420 eV | 96 | one point |  | −841.28740 | 3.870 3.872 7.996 8.031 |
| VASP | supercell | hse06 | 420 eV | 95 | one point | +1 | −845.52907 | 3.022 3.818 7.516 7.938; 3.061 3.383 4.998 7.650 |
| VASP | supercell | hse06 | 420 eV | 95 | one point |  | −841.11566 | 3.180 3.758 7.575 8.031 |
| VASP | supercell | hse06 | 420 eV | 95 | one point | -1 | −834.76414 | 3.708 4.955 8.102 8.488; 3.373 3.749 6.471 8.235 |
| VASP | supercell | hse06 | 420 eV | 95 | one point | -2 | −829.37384 | 3.802 4.235 8.237 8.455 |
